# Phonons of F2-1 in DFT: Rb3SrCaCdCl9

Calculated with VASP (r²SCAN+rVV10) and phonopy.

## The displacements

| Run | Atom | Displacement (Å) | Energy above the undisplaced cell (meV) | Restoring force over displacement (eV/Å²) | Electronic steps |
| --- | --- | --- | --- | --- | --- |
| 1 | Cl 1 | 0.0200 −0.0000 0.0001 | 0.37 | 2.013 | 17 |
| 2 | Cl 1 | −0.0036 0.0197 0.0001 | 0.90 | 4.510 | 17 |
| 3 | Cl 1 | −0.0025 −0.0013 0.0198 | 0.61 | 3.194 | 17 |
| 4 | Cl 2 | 0.0200 −0.0000 0.0001 | 0.34 | 1.962 | 16 |
| 5 | Cl 2 | −0.0036 0.0197 0.0001 | 0.95 | 4.586 | 18 |
| 6 | Cl 2 | −0.0025 −0.0013 0.0198 | 0.58 | 3.019 | 19 |
| 7 | Cl 3 | 0.0200 −0.0000 0.0001 | 0.74 | 3.805 | 18 |
| 8 | Cl 3 | −0.0036 0.0197 0.0001 | 0.29 | 2.478 | 24 |
| 9 | Cl 3 | −0.0025 −0.0013 0.0198 | 0.48 | 2.988 | 16 |
| 10 | Cl 4 | 0.0200 −0.0000 0.0001 | 0.62 | 3.513 | 16 |
| 11 | Cl 4 | −0.0036 0.0197 0.0001 | 0.36 | 2.558 | 17 |
| 12 | Cl 4 | −0.0025 −0.0013 0.0198 | 0.82 | 3.342 | 18 |
| 13 | Cl 8 | 0.0200 −0.0000 0.0001 | 0.48 | 1.915 | 21 |
| 14 | Cl 8 | −0.0036 0.0197 0.0001 | 0.94 | 4.493 | 17 |
| 15 | Cl 8 | −0.0025 −0.0013 0.0198 | 0.58 | 3.165 | 18 |
| 16 | Cl 9 | 0.0200 −0.0000 0.0001 | 0.69 | 3.254 | 17 |
| 17 | Cl 9 | −0.0036 0.0197 0.0001 | 0.56 | 2.755 | 20 |
| 18 | Cl 9 | −0.0025 −0.0013 0.0198 | 0.42 | 2.835 | 18 |
| 19 | Cl 10 | 0.0200 −0.0000 0.0001 | 0.64 | 3.520 | 17 |
| 20 | Cl 10 | −0.0036 0.0197 0.0001 | 0.44 | 2.578 | 16 |
| 21 | Cl 10 | −0.0025 −0.0013 0.0198 | 0.66 | 2.837 | 18 |
| 22 | Cl 11 | 0.0200 −0.0000 0.0001 | 0.80 | 3.207 | 15 |
| 23 | Cl 11 | −0.0036 0.0197 0.0001 | 0.56 | 2.435 | 18 |
| 24 | Cl 11 | −0.0025 −0.0013 0.0198 | 0.57 | 3.623 | 19 |
| 25 | Cl 12 | 0.0200 −0.0000 0.0001 | 0.62 | 3.634 | 18 |
| 26 | Cl 12 | −0.0036 0.0197 0.0001 | 0.52 | 2.425 | 17 |
| 27 | Cl 12 | −0.0025 −0.0013 0.0198 | 0.67 | 2.802 | 18 |
| 28 | Cl 13 | 0.0200 −0.0000 0.0001 | 0.30 | 1.931 | 16 |
| 29 | Cl 13 | −0.0036 0.0197 0.0001 | 0.84 | 4.585 | 16 |
| 30 | Cl 13 | −0.0025 −0.0013 0.0198 | 0.66 | 3.107 | 19 |
| 31 | Cl 15 | 0.0200 −0.0000 0.0001 | 0.75 | 3.179 | 20 |
| 32 | Cl 15 | −0.0036 0.0197 0.0001 | 0.50 | 2.434 | 20 |
| 33 | Cl 15 | −0.0025 −0.0013 0.0198 | 0.40 | 2.762 | 17 |
| 34 | Cl 18 | 0.0200 −0.0000 0.0001 | 0.51 | 3.316 | 15 |
| 35 | Cl 18 | −0.0036 0.0197 0.0001 | 0.52 | 2.650 | 16 |
| 36 | Cl 18 | −0.0025 −0.0013 0.0198 | 0.71 | 2.776 | 20 |
| 37 | Cl 20 | 0.0200 −0.0000 0.0001 | 0.61 | 2.044 | 18 |
| 38 | Cl 20 | −0.0036 0.0197 0.0001 | 0.83 | 4.225 | 18 |
| 39 | Cl 20 | −0.0025 −0.0013 0.0198 | 0.49 | 2.849 | 18 |
| 40 | Cl 21 | 0.0200 −0.0000 0.0001 | 0.69 | 3.399 | 16 |
| 41 | Cl 21 | −0.0036 0.0197 0.0001 | 0.57 | 2.473 | 18 |
| 42 | Cl 21 | −0.0025 −0.0013 0.0198 | 0.44 | 2.870 | 20 |
| 43 | Cl 22 | 0.0200 −0.0000 0.0001 | 0.72 | 3.508 | 21 |
| 44 | Cl 22 | −0.0036 0.0197 0.0001 | 0.40 | 2.487 | 17 |
| 45 | Cl 22 | −0.0025 −0.0013 0.0198 | 0.69 | 3.717 | 21 |
| 46 | Cl 28 | 0.0200 −0.0000 0.0001 | 0.69 | 3.686 | 18 |
| 47 | Cl 28 | −0.0036 0.0197 0.0001 | 0.53 | 2.778 | 17 |
| 48 | Cl 28 | −0.0025 −0.0013 0.0198 | 0.50 | 2.692 | 19 |
| 49 | Cl 29 | 0.0200 −0.0000 0.0001 | 0.71 | 3.214 | 18 |
| 50 | Cl 29 | −0.0036 0.0197 0.0001 | 0.52 | 2.318 | 24 |
| 51 | Cl 29 | −0.0025 −0.0013 0.0198 | 0.79 | 4.245 | 18 |
| 52 | Cl 31 | 0.0200 −0.0000 0.0001 | 0.41 | 1.988 | 18 |
| 53 | Cl 31 | −0.0036 0.0197 0.0001 | 0.91 | 4.523 | 18 |
| 54 | Cl 31 | −0.0025 −0.0013 0.0198 | 0.59 | 3.049 | 17 |
| 55 | Ca 37 | 0.0200 −0.0000 0.0001 | 1.05 | 5.274 | 17 |
| 56 | Ca 37 | −0.0036 0.0197 0.0001 | 1.29 | 6.516 | 18 |
| 57 | Ca 37 | −0.0025 −0.0013 0.0198 | 1.21 | 6.033 | 19 |
| 58 | Ca 38 | 0.0200 −0.0000 0.0001 | 1.05 | 5.238 | 16 |
| 59 | Ca 38 | −0.0036 0.0197 0.0001 | 1.25 | 6.400 | 16 |
| 60 | Ca 38 | −0.0025 −0.0013 0.0198 | 1.30 | 6.568 | 14 |
| 61 | Rb 41 | 0.0200 −0.0000 0.0001 | 0.46 | 2.071 | 19 |
| 62 | Rb 41 | −0.0036 0.0197 0.0001 | 0.37 | 1.875 | 18 |
| 63 | Rb 41 | −0.0025 −0.0013 0.0198 | 0.43 | 2.339 | 16 |
| 64 | Rb 42 | 0.0200 −0.0000 0.0001 | 0.29 | 1.884 | 18 |
| 65 | Rb 42 | −0.0036 0.0197 0.0001 | 0.35 | 1.987 | 19 |
| 66 | Rb 42 | −0.0025 −0.0013 0.0198 | 0.41 | 1.892 | 17 |
| 67 | Rb 45 | 0.0200 −0.0000 0.0001 | 0.42 | 2.024 | 10 |
| 68 | Rb 45 | −0.0036 0.0197 0.0001 | 0.43 | 2.182 | 25 |
| 69 | Rb 45 | −0.0025 −0.0013 0.0198 | 0.35 | 1.967 | 17 |
| 70 | Rb 46 | 0.0200 −0.0000 0.0001 | 0.21 | 1.925 | 19 |
| 71 | Rb 46 | −0.0036 0.0197 0.0001 | 0.42 | 2.062 | 17 |
| 72 | Rb 46 | −0.0025 −0.0013 0.0198 | 0.46 | 2.064 | 17 |
| 73 | Rb 47 | 0.0200 −0.0000 0.0001 | 0.52 | 1.924 | 17 |
| 74 | Rb 47 | −0.0036 0.0197 0.0001 | 0.31 | 1.633 | 18 |
| 75 | Rb 47 | −0.0025 −0.0013 0.0198 | 0.48 | 2.708 | 17 |
| 76 | Rb 48 | 0.0200 −0.0000 0.0001 | 0.32 | 2.013 | 16 |
| 77 | Rb 48 | −0.0036 0.0197 0.0001 | 0.41 | 2.092 | 40 |
| 78 | Rb 48 | −0.0025 −0.0013 0.0198 | 0.35 | 1.844 | 16 |
| 79 | Sr 53 | 0.0200 −0.0000 0.0001 | 1.02 | 5.139 | 17 |
| 80 | Sr 53 | −0.0036 0.0197 0.0001 | 1.27 | 6.311 | 18 |
| 81 | Sr 53 | −0.0025 −0.0013 0.0198 | 1.23 | 6.433 | 18 |
| 82 | Sr 54 | 0.0200 −0.0000 0.0001 | 0.95 | 5.081 | 16 |
| 83 | Sr 54 | −0.0036 0.0197 0.0001 | 1.25 | 6.472 | 19 |
| 84 | Sr 54 | −0.0025 −0.0013 0.0198 | 1.27 | 6.685 | 18 |
| 85 | Cd 57 | 0.0200 −0.0000 0.0001 | 0.87 | 4.450 | 31 |
| 86 | Cd 57 | −0.0036 0.0197 0.0001 | 1.05 | 5.436 | 16 |
| 87 | Cd 57 | −0.0025 −0.0013 0.0198 | 1.08 | 5.441 | 15 |
| 88 | Cd 58 | 0.0200 −0.0000 0.0001 | 0.91 | 4.314 | 17 |
| 89 | Cd 58 | −0.0036 0.0197 0.0001 | 1.09 | 5.664 | 18 |
| 90 | Cd 58 | −0.0025 −0.0013 0.0198 | 1.02 | 5.111 | 18 |
| 91 | Cl 1 | −0.0200 0.0000 −0.0001 | 0.41 | 1.934 | 18 |
| 92 | Cl 1 | 0.0036 −0.0197 −0.0001 | 0.88 | 4.481 | 17 |
| 93 | Cl 1 | 0.0025 0.0013 −0.0198 | 0.61 | 3.017 | 16 |
| 94 | Cl 2 | −0.0200 0.0000 −0.0001 | 0.44 | 2.025 | 18 |
| 95 | Cl 2 | 0.0036 −0.0197 −0.0001 | 0.87 | 4.611 | 16 |
| 96 | Cl 2 | 0.0025 0.0013 −0.0198 | 0.61 | 3.042 | 15 |
| 97 | Cl 3 | −0.0200 0.0000 −0.0001 | 0.80 | 3.940 | 18 |
| 98 | Cl 3 | 0.0036 −0.0197 −0.0001 | 0.53 | 2.486 | 18 |
| 99 | Cl 3 | 0.0025 0.0013 −0.0198 | 0.69 | 3.001 | 18 |
| 100 | Cl 4 | −0.0200 0.0000 −0.0001 | 0.74 | 3.453 | 17 |
| 101 | Cl 4 | 0.0036 −0.0197 −0.0001 | 0.66 | 2.608 | 18 |
| 102 | Cl 4 | 0.0025 0.0013 −0.0198 | 0.54 | 3.489 | 16 |
| 103 | Cl 8 | −0.0200 0.0000 −0.0001 | 0.27 | 1.930 | 26 |
| 104 | Cl 8 | 0.0036 −0.0197 −0.0001 | 0.83 | 4.602 | 17 |
| 105 | Cl 8 | 0.0025 0.0013 −0.0198 | 0.69 | 3.202 | 21 |
| 106 | Cl 9 | −0.0200 0.0000 −0.0001 | 0.64 | 3.420 | 5 |
| 107 | Cl 9 | 0.0036 −0.0197 −0.0001 | 0.51 | 2.806 | 20 |
| 108 | Cl 9 | 0.0025 0.0013 −0.0198 | 0.68 | 2.727 | 20 |
| 109 | Cl 10 | −0.0200 0.0000 −0.0001 | 0.74 | 3.396 | 18 |
| 110 | Cl 10 | 0.0036 −0.0197 −0.0001 | 0.58 | 2.652 | 5 |
| 111 | Cl 10 | 0.0025 0.0013 −0.0198 | 0.41 | 2.986 | 19 |
| 112 | Cl 11 | −0.0200 0.0000 −0.0001 | 0.51 | 3.415 | 5 |
| 113 | Cl 11 | 0.0036 −0.0197 −0.0001 | 0.39 | 2.374 | 17 |
| 114 | Cl 11 | 0.0025 0.0013 −0.0198 | 0.83 | 3.642 | 28 |
| 115 | Cl 12 | −0.0200 0.0000 −0.0001 | 0.80 | 3.525 | 23 |
| 116 | Cl 12 | 0.0036 −0.0197 −0.0001 | 0.43 | 2.352 | 17 |
| 117 | Cl 12 | 0.0025 0.0013 −0.0198 | 0.42 | 2.669 | 16 |
| 118 | Cl 13 | −0.0200 0.0000 −0.0001 | 0.41 | 1.785 | 18 |
| 119 | Cl 13 | 0.0036 −0.0197 −0.0001 | 0.95 | 4.502 | 21 |
| 120 | Cl 13 | 0.0025 0.0013 −0.0198 | 0.56 | 3.144 | 17 |
| 121 | Cl 15 | −0.0200 0.0000 −0.0001 | 0.55 | 3.403 | 5 |
| 122 | Cl 15 | 0.0036 −0.0197 −0.0001 | 0.47 | 2.479 | 20 |
| 123 | Cl 15 | 0.0025 0.0013 −0.0198 | 0.63 | 2.580 | 17 |
| 124 | Cl 18 | −0.0200 0.0000 −0.0001 | 0.74 | 3.259 | 17 |
| 125 | Cl 18 | 0.0036 −0.0197 −0.0001 | 0.52 | 2.583 | 18 |
| 126 | Cl 18 | 0.0025 0.0013 −0.0198 | 0.38 | 2.689 | 16 |
| 127 | Cl 20 | −0.0200 0.0000 −0.0001 | 0.23 | 2.246 | 18 |
| 128 | Cl 20 | 0.0036 −0.0197 −0.0001 | 0.85 | 4.238 | 16 |
| 129 | Cl 20 | 0.0025 0.0013 −0.0198 | 0.65 | 2.913 | 18 |
| 130 | Cl 21 | −0.0200 0.0000 −0.0001 | 0.68 | 3.616 | 17 |
| 131 | Cl 21 | 0.0036 −0.0197 −0.0001 | 0.42 | 2.534 | 17 |
| 132 | Cl 21 | 0.0025 0.0013 −0.0198 | 0.67 | 2.794 | 15 |
| 133 | Cl 22 | −0.0200 0.0000 −0.0001 | 0.72 | 3.541 | 21 |
| 134 | Cl 22 | 0.0036 −0.0197 −0.0001 | 0.58 | 2.514 | 18 |
| 135 | Cl 22 | 0.0025 0.0013 −0.0198 | 0.81 | 3.847 | 20 |
| 136 | Cl 28 | −0.0200 0.0000 −0.0001 | 0.72 | 3.612 | 15 |
| 137 | Cl 28 | 0.0036 −0.0197 −0.0001 | 0.53 | 2.803 | 16 |
| 138 | Cl 28 | 0.0025 0.0013 −0.0198 | 0.58 | 2.802 | 18 |
| 139 | Cl 29 | −0.0200 0.0000 −0.0001 | 0.60 | 3.414 | 16 |
| 140 | Cl 29 | 0.0036 −0.0197 −0.0001 | 0.38 | 2.267 | 21 |
| 141 | Cl 29 | 0.0025 0.0013 −0.0198 | 0.87 | 4.144 | 28 |
| 142 | Cl 31 | −0.0200 0.0000 −0.0001 | 0.38 | 1.956 | 17 |
| 143 | Cl 31 | 0.0036 −0.0197 −0.0001 | 0.85 | 4.515 | 16 |
| 144 | Cl 31 | 0.0025 0.0013 −0.0198 | 0.61 | 3.044 | 18 |
| 145 | Ca 37 | −0.0200 0.0000 −0.0001 | 1.04 | 5.275 | 17 |
| 146 | Ca 37 | 0.0036 −0.0197 −0.0001 | 1.30 | 6.506 | 18 |
| 147 | Ca 37 | 0.0025 0.0013 −0.0198 | 1.19 | 6.007 | 20 |
| 148 | Ca 38 | −0.0200 0.0000 −0.0001 | 1.02 | 5.236 | 17 |
| 149 | Ca 38 | 0.0036 −0.0197 −0.0001 | 1.29 | 6.395 | 17 |
| 150 | Ca 38 | 0.0025 0.0013 −0.0198 | 1.31 | 6.533 | 21 |
| 151 | Rb 41 | −0.0200 0.0000 −0.0001 | 0.30 | 2.005 | 16 |
| 152 | Rb 41 | 0.0036 −0.0197 −0.0001 | 0.36 | 1.870 | 16 |
| 153 | Rb 41 | 0.0025 0.0013 −0.0198 | 0.47 | 2.315 | 17 |
| 154 | Rb 42 | −0.0200 0.0000 −0.0001 | 0.44 | 1.926 | 15 |
| 155 | Rb 42 | 0.0036 −0.0197 −0.0001 | 0.42 | 1.964 | 16 |
| 156 | Rb 42 | 0.0025 0.0013 −0.0198 | 0.32 | 1.964 | 16 |
| 157 | Rb 45 | −0.0200 0.0000 −0.0001 | 0.35 | 1.948 | 20 |
| 158 | Rb 45 | 0.0036 −0.0197 −0.0001 | 0.43 | 2.167 | 18 |
| 159 | Rb 45 | 0.0025 0.0013 −0.0198 | 0.42 | 1.968 | 17 |
| 160 | Rb 46 | −0.0200 0.0000 −0.0001 | 0.56 | 1.989 | 20 |
| 161 | Rb 46 | 0.0036 −0.0197 −0.0001 | 0.39 | 2.078 | 14 |
| 162 | Rb 46 | 0.0025 0.0013 −0.0198 | 0.34 | 1.962 | 17 |
| 163 | Rb 47 | −0.0200 0.0000 −0.0001 | 0.23 | 1.866 | 17 |
| 164 | Rb 47 | 0.0036 −0.0197 −0.0001 | 0.33 | 1.629 | 21 |
| 165 | Rb 47 | 0.0025 0.0013 −0.0198 | 0.57 | 2.704 | 15 |
| 166 | Rb 48 | −0.0200 0.0000 −0.0001 | 0.47 | 2.056 | 18 |
| 167 | Rb 48 | 0.0036 −0.0197 −0.0001 | 0.41 | 2.074 | 40 |
| 168 | Rb 48 | 0.0025 0.0013 −0.0198 | 0.34 | 1.723 | 17 |
| 169 | Sr 53 | −0.0200 0.0000 −0.0001 | 1.02 | 5.137 | 18 |
| 170 | Sr 53 | 0.0036 −0.0197 −0.0001 | 1.25 | 6.327 | 17 |
| 171 | Sr 53 | 0.0025 0.0013 −0.0198 | 1.33 | 6.405 | 19 |
| 172 | Sr 54 | −0.0200 0.0000 −0.0001 | 1.02 | 5.075 | 18 |
| 173 | Sr 54 | 0.0036 −0.0197 −0.0001 | 1.32 | 6.490 | 16 |
| 174 | Sr 54 | 0.0025 0.0013 −0.0198 | 1.38 | 6.674 | 16 |
| 175 | Cd 57 | −0.0200 0.0000 −0.0001 | 0.93 | 4.576 | 16 |
| 176 | Cd 57 | 0.0036 −0.0197 −0.0001 | 1.11 | 5.501 | 16 |
| 177 | Cd 57 | 0.0025 0.0013 −0.0198 | 1.10 | 5.536 | 16 |
| 178 | Cd 58 | −0.0200 0.0000 −0.0001 | 0.82 | 4.368 | 19 |
| 179 | Cd 58 | 0.0036 −0.0197 −0.0001 | 1.13 | 5.537 | 20 |
| 180 | Cd 58 | 0.0025 0.0013 −0.0198 | 1.02 | 5.127 | 16 |

## The run that the report quotes

```
DAV:  12    -0.742285516949E+03    0.78570E-04   -0.14132E-04  3704   0.413E-02    0.935E-01
DAV:  13    -0.742285492712E+03    0.24238E-04   -0.11766E-04  3648   0.251E-02    0.650E-01
DAV:  14    -0.742285471657E+03    0.21055E-04   -0.18081E-05  3168   0.159E-02    0.576E-01
DAV:  15    -0.742285410685E+03    0.60973E-04   -0.23539E-05  2960   0.385E-02    0.311E-01
DAV:  16    -0.742285389626E+03    0.21059E-04   -0.13311E-04  3312   0.354E-02    0.135E-01
DAV:  17    -0.742285400457E+03   -0.10832E-04   -0.10713E-04  3184   0.178E-02    0.924E-02
DAV:  18    -0.742285399475E+03    0.98234E-06   -0.29419E-06  1912   0.704E-03
   1 F= -.74228540E+03 E0= -.74228540E+03  d E =-.110956E-34
```

```
  FREE ENERGIE OF THE ION-ELECTRON SYSTEM (eV)
  ---------------------------------------------------
  free  energy   TOTEN  =      -742.28539947 eV

  energy  without entropy=     -742.28539947  energy(sigma->0) =     -742.28539947
 POSITION                                       TOTAL-FORCE (eV/Angst)
 -----------------------------------------------------------------------------------
     -0.94286     11.12104     15.49066         0.000189      0.003093      0.002868
      2.18845      3.10403      0.19469         0.001252     -0.002663     -0.002939
     -0.68425      6.55921      9.31567         0.001546      0.004419      0.002933
      0.65367      6.58516      0.75889         0.002506      0.007165     -0.008489
      1.72059      5.20338     18.05534        -0.002731     -0.009223      0.004754
      3.05850      5.22933      9.49856        -0.001594     -0.000725     -0.006845
      0.18581      8.68452     18.61954        -0.001854      0.000901     -0.002087
     -2.54858      6.51794     12.59527        -0.006489      0.000970      0.005407
      0.47365      4.31908     12.19490        -0.015702     -0.020139      0.027436
      1.75270      4.23704      3.84535         0.002833      0.003679     -0.005055
      5.26957      4.07668      2.38792        -0.007974     -0.005271      0.004094
      4.05170      2.89684     12.50991         0.019927     -0.005308      0.007589
      3.75114      7.44366      2.96491         0.002800      0.002081     -0.002545
     -1.37688      4.34489     15.84932        -0.013455      0.019582      0.025703
      1.79322      1.85635     15.53255         0.008070     -0.005734      0.018709
     -2.89532      7.71186     16.42630         0.008651      0.003747     -0.005184
      0.62156      7.55150     14.96887        -0.003312     -0.004580      0.006155
     -1.71223      0.39640     15.80709        -0.007918     -0.017586      0.014660
      4.92284      5.27060      6.21896         0.005470      0.002302     -0.003322
      3.45901      9.01603      9.57215        -0.010369     -0.001194      0.002087
      2.90399     -0.49247     18.67117        -0.001022     -0.002118      0.003190
      4.24432     -0.54837     10.07775        -0.001441      0.003148      0.001885
     -1.87007     12.33692      8.73648         0.001045     -0.004897     -0.005299
     -0.52974     12.28101      0.14305         0.000628      0.005913     -0.007950
     -1.08475      2.77252      9.24208         0.009911     -0.000501     -0.006439
      3.31712      0.66750      3.32356        -0.000861     -0.000109     -0.001243
      4.08649     11.39214      3.00714        -0.004987     -0.000501      0.006443
      2.90038     10.15060     13.06779         0.000571     -0.000879      0.005582
     -0.66416     10.05067     11.67082        -0.002069     -0.006149      0.002675
      0.58103      9.93220      3.28168         0.005464      0.002482     -0.005880
      0.15849      0.27923     12.22251        -0.010191      0.019987      0.020650
      2.21577     11.50931      6.59171         0.000601     -0.000878     -0.001581
     -1.67744      8.89170      6.30432        -0.004557      0.002161      0.004926
      3.03842      1.73788      7.14340         0.002990      0.004448     -0.003597
     -0.52612      1.63794      5.74643        -0.001332     -0.000196     -0.004225
      1.90061      7.46947      6.61932         0.001071      0.001604     -0.007732
     -0.56374      6.49268     17.24428         0.001524      0.008084      0.001525
      0.62639     -0.00983     17.21143         0.006058     -0.009167      0.008385
      2.93800      5.29586      1.56995         0.001133      0.001278      0.005993
      1.74787     11.79838      1.60279         0.000548     -0.001909      0.004582
      3.89683      2.64983     17.99033        -0.005366      0.000585      0.005824
      0.85849      4.40435      7.16452         0.004237      0.001850      0.001988
      1.51577      7.38419     11.64971        -0.005145     -0.004802     -0.000684
     -1.52257      9.13872      0.82390         0.002831      0.000743      0.001020
      2.67356      5.00044     14.83009        -0.003238      0.001888     -0.007553
      3.20725     -0.30685     13.23433         0.007476      0.001735     -0.011048
      0.38506      9.76120      8.65633        -0.007194     -0.000691      0.003020
      2.02935     10.29980     16.47500         0.002880     -0.002287     -0.001936
      0.34491      1.48875      2.33923        -0.003712     -0.001051      0.003555
      1.98920      2.02734     10.15790         0.004322      0.002083      0.003336
     -0.83299     12.09539      5.57990        -0.008841     -0.000282      0.005095
     -0.29930      6.78810      3.98414         0.001808      0.000361      0.001892
     -1.78113      8.84839     14.01909        -0.001312     -0.001319     -0.006449
     -0.61377      2.34927     14.01383         0.014595      0.006275     -0.130851
      4.15539      2.94015      4.79513         0.000687      0.000011      0.003923
      2.98556      9.43801      4.82021        -0.000363     -0.002020      0.002862
     -1.81533      4.70341     10.87044         0.007648     -0.007254      0.007340
      5.32463      0.58832      7.93665        -0.001866      0.002881      0.005015
      4.18959      7.08514      7.94379        -0.000915     -0.002538      0.003716
     -2.95037     11.20023     10.87757         0.004532      0.006517      0.002119
 -----------------------------------------------------------------------------------
    total drift:                                0.000167      0.000033     -0.000082
```

## Frequencies at the wave vectors that the supercell holds, in THz
